# More states and competing phases in DFT: Cs16ScGaFeCoH28

DFT here is VASP in r²SCAN+rVV10.

Fe, as DFT relaxed it:
Im-3m; a 2.850, b 2.850, c 2.850, α 90.0, β 90.0, γ 90.0
Fe 2a 0.000 0.000 0.000
Fe has 14 neighbours at 2.47–2.85 Å.

The relaxation of Fe on the coarser k-mesh, printed by the script:
step  energy/eV  volume/Å³  force/(eV/Å)  pressure/GPa  cycles
   1  -15.24752     11.713             0        -2.654      21
   2  -15.24825     11.472             0         1.864      14
   3  -15.24872      11.57             0        -0.065      14

VASP's OSZICAR for Fe, on the final 16×16×16 k-mesh:
       N       E                     dE             d eps       ncg     rms          rms(c)
DAV:   1     0.144323392942E+03    0.14432E+03   -0.79723E+03 22352   0.222E+03
DAV:   2    -0.118840465210E+02   -0.15621E+03   -0.14311E+03 22968   0.595E+02
DAV:   3    -0.208002122554E+02   -0.89162E+01   -0.88902E+01 20288   0.113E+02
DAV:   4    -0.209552718504E+02   -0.15506E+00   -0.15501E+00 19008   0.930E+00
DAV:   5    -0.209630092885E+02   -0.77374E-02   -0.77373E-02 19888   0.235E+00
DAV:   6    -0.209631622631E+02   -0.15297E-03   -0.15297E-03 18872   0.259E-01    0.288E+01
DAV:   7    -0.147442869435E+02    0.62189E+01   -0.32372E+00 18944   0.118E+02    0.125E+01
DAV:   8    -0.151759091655E+02   -0.43162E+00   -0.20239E-01 24488   0.134E+01    0.791E+00
DAV:   9    -0.152080497944E+02   -0.32141E-01   -0.10548E-01 24608   0.112E+01    0.296E+00
DAV:  10    -0.152419039275E+02   -0.33854E-01   -0.97795E-02 20328   0.167E+01    0.138E+00
DAV:  11    -0.152426941323E+02   -0.79020E-03   -0.37358E-03 25024   0.297E+00    0.533E-01
DAV:  12    -0.152450010321E+02   -0.23069E-02   -0.12304E-03 22384   0.134E+00    0.187E-01
DAV:  13    -0.152451113603E+02   -0.11033E-03   -0.36940E-04 22168   0.307E-01    0.382E-01
DAV:  14    -0.152447857795E+02    0.32558E-03   -0.27021E-04 25200   0.788E-01    0.372E-02
DAV:  15    -0.152447701440E+02    0.15635E-04   -0.20727E-05 23312   0.190E-01    0.192E-02
DAV:  16    -0.152447765406E+02   -0.63966E-05   -0.52647E-06 23280   0.901E-02    0.559E-03
DAV:  17    -0.152447785791E+02   -0.20385E-05   -0.10789E-07 11960   0.125E-02    0.924E-03
DAV:  18    -0.152447809954E+02   -0.24163E-05   -0.19592E-07 15136   0.133E-02    0.198E-03
DAV:  19    -0.152447806320E+02    0.36343E-06   -0.86232E-08 10152   0.497E-03    0.966E-04
DAV:  20    -0.152447806571E+02   -0.25106E-07   -0.32415E-08  9232   0.444E-03
   1 F= -.15244781E+02 E0= -.15242824E+02  d E =-.391308E-02  mag=     2.6040

ScH3, as DFT relaxed it:
P63cm; a 5.774, b 5.774, c 6.095, α 90.0, β 90.0, γ 120.0
Sc 6c 0.670 0.670 0.750
H 6c 0.301 0.301 0.589
H 6c 0.357 0.357 0.910
H 2a 0.000 0.000 0.812
H 4b 0.333 0.667 0.710
Sc has 10 H at 1.94–2.21 Å.

The relaxation of ScH3 on the coarser k-mesh, printed by the script:
step   energy/eV  volume/Å³  force/(eV/Å)  pressure/GPa  cycles
   1  -157.82268    179.001        0.0853        -1.575       7
   2    -157.863    176.117        0.0595         0.086       9
   3  -157.87503    176.002        0.0086         0.092       9

VASP's OSZICAR for ScH3, on the final 5×5×4 k-mesh:
       N       E                     dE             d eps       ncg     rms          rms(c)
DAV:   1    -0.157973793764E+03   -0.15797E+03   -0.24612E+00  3645   0.126E+01    0.169E+00
DAV:   2    -0.157911984152E+03    0.61810E-01   -0.12638E-01  4095   0.431E+00    0.687E-01
DAV:   3    -0.157908602629E+03    0.33815E-02   -0.48903E-02  4005   0.156E+00    0.257E-01
DAV:   4    -0.157908897584E+03   -0.29495E-03   -0.45490E-03  4050   0.838E-01    0.157E-01
DAV:   5    -0.157908851348E+03    0.46235E-04   -0.64961E-04  4050   0.252E-01    0.225E-02
DAV:   6    -0.157908854359E+03   -0.30103E-05   -0.21994E-04  4245   0.977E-02    0.228E-02
DAV:   7    -0.157908843074E+03    0.11285E-04   -0.13807E-05  3135   0.485E-02    0.275E-03
DAV:   8    -0.157908843696E+03   -0.62219E-06   -0.40897E-06  1890   0.251E-02
   1 F= -.15790884E+03 E0= -.15790801E+03  d E =-.166208E-02

CsFeH3, as DFT relaxed it:
P63/mmc; a 6.257, b 6.257, c 4.598, α 90.0, β 90.0, γ 120.0
Cs 2d 0.667 0.333 0.250
Fe 2a 0.000 0.000 0.500
H 6h 0.883 0.765 0.750
Cs has 12 H at 3.17–3.28 Å; Fe has 6 H at 1.71 Å; Fe–Fe contacts of 2.30 Å.

The relaxation of CsFeH3 on the coarser k-mesh, printed by the script:
step   energy/eV  volume/Å³  force/(eV/Å)  pressure/GPa  cycles
   1  -104.58381    158.728        0.0223         -0.45      21
   2  -104.58963    155.573        0.0249         -0.06      12
   3  -104.59223    154.798        0.0076        -0.011      12
   4  -104.59078    155.809        0.0092        -0.222      12
   5   -104.5906    155.888        0.0019        -0.132      12

VASP's OSZICAR for CsFeH3, on the final 7×6×6 k-mesh:
       N       E                     dE             d eps       ncg     rms          rms(c)
DAV:   1     0.103021342065E+04    0.10302E+04   -0.25093E+04  6556   0.215E+03
DAV:   2     0.662905890185E+02   -0.96392E+03   -0.90087E+03  7380   0.841E+02
DAV:   3    -0.105001467195E+03   -0.17129E+03   -0.16148E+03  9672   0.454E+02
DAV:   4    -0.125023261273E+03   -0.20022E+02   -0.19647E+02  9840   0.156E+02
DAV:   5    -0.127035468112E+03   -0.20122E+01   -0.20016E+01  9736   0.376E+01
DAV:   6    -0.127242811004E+03   -0.20734E+00   -0.20692E+00  9616   0.128E+01    0.421E+01
DAV:   7    -0.105053068133E+03    0.22190E+02   -0.37950E+01  8368   0.209E+02    0.200E+01
DAV:   8    -0.105432035899E+03   -0.37897E+00   -0.35650E+00  9648   0.398E+01    0.171E+01
DAV:   9    -0.104607634774E+03    0.82440E+00   -0.17209E+00  9368   0.330E+01    0.830E+00
DAV:  10    -0.104533753632E+03    0.73881E-01   -0.88056E-01  9016   0.959E+00    0.401E+00
DAV:  11    -0.104571470532E+03   -0.37717E-01   -0.11455E-01  9600   0.505E+00    0.242E+00
DAV:  12    -0.104590810763E+03   -0.19340E-01   -0.40884E-02  9168   0.426E+00    0.879E-01
DAV:  13    -0.104594170436E+03   -0.33597E-02   -0.12026E-02  9400   0.262E+00    0.494E-01
DAV:  14    -0.104595010089E+03   -0.83965E-03   -0.24076E-03  8648   0.103E+00    0.202E-01
DAV:  15    -0.104594561051E+03    0.44904E-03   -0.12325E-03  9176   0.765E-01    0.120E-01
DAV:  16    -0.104594695402E+03   -0.13435E-03   -0.32949E-04  8960   0.199E-01    0.578E-02
DAV:  17    -0.104594690038E+03    0.53636E-05   -0.46239E-05  8320   0.145E-01    0.377E-02
DAV:  18    -0.104594691850E+03   -0.18117E-05   -0.79799E-06  5840   0.512E-02
   1 F= -.10459469E+03 E0= -.10458883E+03  d E =-.117242E-01  mag=     4.2769

Cs2FeH8, as DFT relaxed it:
Cm; a 8.700, b 9.278, c 6.172, α 90.0, β 133.2, γ 90.0
Cs 4b 0.492 0.751 0.477
Fe 2a 0.994 0.000 0.985
H 2a 0.824 0.000 0.641
H 2a 0.104 0.000 0.312
H 4b 0.339 0.588 0.959
H 2a 0.213 0.000 0.299
H 2a 0.141 0.000 0.929
H 4b 0.030 0.838 0.981
Cs has 9 H at 2.82–3.27 Å; Fe has 8 H at 1.49–1.55 Å.

The relaxation of Cs2FeH8 on the coarser k-mesh, printed by the script:
step  energy/eV  volume/Å³  force/(eV/Å)  pressure/GPa  cycles
   1  -96.81904    190.431         0.192        -0.883      11
   2  -96.82744    186.646        0.1828        -0.617      18
   3  -96.84496    183.866        0.0448        -0.269      12
   4   -96.8461    180.591        0.0439         0.092      13
   5  -96.84743    181.598        0.0224        -0.048      10
   6  -96.84802    182.062        0.0419          -0.1      10
   7  -96.85003    183.157        0.1512        -0.331      12
   8  -96.85184     183.82        0.3324        -0.527      11
   9   -96.8546    184.665        0.5311        -0.674      10
  10   -96.8617    184.809        0.5377        -0.503      10
  11  -96.85831    182.687        0.4328        -0.135      12
  12  -96.87108    181.391        0.1322        -0.216      12
  13  -96.87369    180.705        0.0721        -0.156      10
  14  -96.87368    180.202        0.0399        -0.018      12
  15  -96.87448    180.677        0.0346        -0.077      11
  16  -96.87454    180.973        0.0241         -0.03      10
  17  -96.86791    185.362        0.0925        -0.272      11
  18  -96.87472    181.553        0.0094        -0.149      13

VASP's OSZICAR for Cs2FeH8, on the final 5×5×5 k-mesh:
       N       E                     dE             d eps       ncg     rms          rms(c)
DAV:   1    -0.972423445504E+02   -0.97242E+02   -0.27806E+00  5112   0.267E+01    0.695E+00
DAV:   2    -0.987459945533E+02   -0.15037E+01   -0.11437E+01  5016   0.105E+02    0.135E+01
DAV:   3    -0.968300686838E+02    0.19159E+01   -0.63269E+00  4944   0.605E+01    0.184E+00
DAV:   4    -0.968767154000E+02   -0.46647E-01   -0.27073E-01  5544   0.553E+00    0.120E+00
DAV:   5    -0.968754284963E+02    0.12869E-02   -0.23335E-02  5928   0.272E+00    0.578E-01
DAV:   6    -0.968752575627E+02    0.17093E-03   -0.11184E-03  5048   0.277E-01    0.461E-01
DAV:   7    -0.968748706944E+02    0.38687E-03   -0.10033E-03  4976   0.891E-01    0.897E-02
DAV:   8    -0.968748798103E+02   -0.91160E-05   -0.25340E-04  5200   0.143E-01    0.555E-02
DAV:   9    -0.968748838459E+02   -0.40355E-05   -0.10973E-05  4152   0.224E-02    0.584E-02
DAV:  10    -0.968748757249E+02    0.81209E-05   -0.77612E-06  3504   0.869E-02    0.419E-02
DAV:  11    -0.968748722811E+02    0.34438E-05   -0.78683E-06  4080   0.478E-02    0.242E-02
DAV:  12    -0.968748714938E+02    0.78726E-06   -0.19228E-06  2512   0.341E-02
   1 F= -.96874871E+02 E0= -.96874871E+02  d E =-.829884E-13

Cs3FeH6, as DFT relaxed it:
Fm-3m; a 8.910, b 8.910, c 8.910, α 90.0, β 90.0, γ 90.0
Cs 8c 0.250 0.750 0.750
Cs 4a 0.000 0.000 0.000
Fe 4b 0.500 0.000 0.000
H 24e 0.500 0.180 0.000
Cs has 6 or 12 H at 2.85–3.21 Å; Fe has 6 H at 1.61 Å.

The relaxation of Cs3FeH6 on the coarser k-mesh, printed by the script:
step   energy/eV  volume/Å³  force/(eV/Å)  pressure/GPa  cycles
   1  -116.17908    181.769        0.0032        -0.684      21
   2  -116.18783    178.157        0.0076         -0.24      14
   3  -116.18882    176.865        0.0016        -0.017      12

VASP's OSZICAR for Cs3FeH6, on the final 7×7×7 k-mesh:
       N       E                     dE             d eps       ncg     rms          rms(c)
DAV:   1     0.451065752238E+03    0.45107E+03   -0.23777E+04  5040   0.157E+03
DAV:   2    -0.670049258709E+02   -0.51807E+03   -0.48474E+03  5672   0.565E+02
DAV:   3    -0.131986134705E+03   -0.64981E+02   -0.64200E+02  6192   0.197E+02
DAV:   4    -0.135629293028E+03   -0.36432E+01   -0.36303E+01  5544   0.397E+01
DAV:   5    -0.135771390276E+03   -0.14210E+00   -0.14191E+00  5088   0.837E+00
DAV:   6    -0.135781831687E+03   -0.10441E-01   -0.10436E-01  5128   0.254E+00    0.376E+01
DAV:   7    -0.118018203245E+03    0.17764E+02   -0.34308E+01  5008   0.156E+02    0.232E+01
DAV:   8    -0.117604537945E+03    0.41367E+00   -0.48435E+00  5824   0.550E+01    0.186E+01
DAV:   9    -0.116069453279E+03    0.15351E+01   -0.29431E+00  5512   0.223E+01    0.879E+00
DAV:  10    -0.116130439477E+03   -0.60986E-01   -0.12469E+00  4888   0.135E+01    0.558E+00
DAV:  11    -0.116188438205E+03   -0.57999E-01   -0.27010E-01  5552   0.319E+00    0.275E+00
DAV:  12    -0.116211621167E+03   -0.23183E-01   -0.68745E-02  5128   0.330E+00    0.175E+00
DAV:  13    -0.116221054952E+03   -0.94338E-02   -0.17081E-02  4608   0.248E+00    0.511E-01
DAV:  14    -0.116220913680E+03    0.14127E-03   -0.15523E-03  5760   0.357E-01    0.321E-01
DAV:  15    -0.116220929764E+03   -0.16083E-04   -0.77554E-04  5112   0.278E-01    0.144E-01
DAV:  16    -0.116220898447E+03    0.31316E-04   -0.24026E-04  5056   0.176E-01    0.605E-02
DAV:  17    -0.116220898459E+03   -0.11817E-07   -0.43718E-05  4808   0.955E-02    0.183E-02
DAV:  18    -0.116220900805E+03   -0.23463E-05   -0.10775E-05  3752   0.456E-02
   1 F= -.11622090E+03 E0= -.11618817E+03  d E =-.654576E-01  mag=     0.9997

Sc10H21, as DFT relaxed it:
P-1; a 5.816, b 6.718, c 7.508, α 102.9, β 97.4, γ 106.9
Sc 2i 0.704 0.653 0.901
Sc 2i 0.501 0.251 0.501
Sc 2i 0.296 0.850 0.100
Sc 2i 0.101 0.449 0.699
Sc 2i 0.901 0.049 0.297
H 2i 0.550 0.975 0.349
H 2i 0.351 0.575 0.951
H 2i 0.149 0.173 0.549
H 2i 0.548 0.474 0.349
H 2i 0.947 0.768 0.155
H 2i 0.362 0.077 0.949
H 2i 0.150 0.677 0.551
H 2i 0.249 0.624 0.248
H 2i 0.947 0.283 0.154
H 2i 0.258 0.128 0.257
H 1a 0.000 0.000 0.000
Sc has 8 or 9 H at 2.00–2.36 Å.

The relaxation of Sc10H21 on the coarser k-mesh, printed by the script:
step   energy/eV  volume/Å³  force/(eV/Å)  pressure/GPa  cycles
   1  -230.67403    272.555        0.1035        -1.883       8
   2  -230.70189    267.586        0.0101        -0.048      11

VASP's OSZICAR for Sc10H21, on the final 6×6×5 k-mesh:
       N       E                     dE             d eps       ncg     rms          rms(c)
DAV:   1    -0.230749204270E+03   -0.23075E+03   -0.38019E+00 29274   0.124E+01    0.160E+00
DAV:   2    -0.230710668505E+03    0.38536E-01   -0.52105E-01 33486   0.672E+00    0.881E-01
DAV:   3    -0.230703072843E+03    0.75957E-02   -0.10299E-01 32379   0.323E+00    0.456E-01
DAV:   4    -0.230705960088E+03   -0.28872E-02   -0.26287E-02 32964   0.104E+00    0.171E-01
DAV:   5    -0.230706350583E+03   -0.39050E-03   -0.25944E-03 33180   0.522E-01    0.101E-01
DAV:   6    -0.230706526699E+03   -0.17612E-03   -0.75249E-04 33225   0.212E-01    0.366E-02
DAV:   7    -0.230706542182E+03   -0.15482E-04   -0.10531E-04 31164   0.928E-02    0.101E-02
DAV:   8    -0.230706539472E+03    0.27093E-05   -0.15516E-05 20697   0.437E-02
   1 F= -.23070654E+03 E0= -.23069114E+03  d E =-.307979E-01

Further known sources of error: the choice of spin order or orbital filling.
